# Excerpts of the DFT runs: Na9CaCu9Hg6Pd2Br36

Calculated with VASP (r²SCAN+rVV10).

The nominal charges in Na9CaCu9Hg6Pd2Br36 are Na +1, Ca +2, Cu +1, Hg +2, Pd +2 and Br -1.

VASP, the last line of OSZICAR for every state that had DFT:
polymorph F1, state F1-1, 63 atoms: 1 F= -.99635228E+03 E0= -.99635228E+03  d E =-.167481E-25
    E0 / atoms = -996.35228 / 63 = -15.81512 eV
polymorph S11, state S11, 63 atoms: 1 F= -.99631708E+03 E0= -.99631708E+03  d E =-.633207E-07
    E0 / atoms = -996.31708 / 63 = -15.81456 eV
polymorph S6, state S6, 63 atoms: 1 F= -.99631522E+03 E0= -.99631522E+03  d E =-.187576E-11
    E0 / atoms = -996.31522 / 63 = -15.81453 eV
polymorph S6, state S9, 63 atoms: 1 F= -.99631390E+03 E0= -.99631390E+03  d E =-.649857E-12
    E0 / atoms = -996.31390 / 63 = -15.81451 eV
polymorph S12, state S12, 63 atoms: 1 F= -.99627643E+03 E0= -.99627140E+03  d E =-.100560E-01
    E0 / atoms = -996.27140 / 63 = -15.81383 eV
polymorph F2, state F2-1, 63 atoms: 1 F= -.99624638E+03 E0= -.99624638E+03  d E =-.515748E-25
    E0 / atoms = -996.24638 / 63 = -15.81343 eV
polymorph S15, state S15, 63 atoms: 1 F= -.99623874E+03 E0= -.99623874E+03  d E =-.316319E-11
    E0 / atoms = -996.23874 / 63 = -15.81331 eV
polymorph F1, state F1-2, 63 atoms: 1 F= -.99622228E+03 E0= -.99622228E+03  d E =-.338692E-10
    E0 / atoms = -996.22228 / 63 = -15.81305 eV
polymorph S174, state S174, 63 atoms: 1 F= -.99609326E+03 E0= -.99609326E+03  d E =-.157002E-38
    E0 / atoms = -996.09326 / 63 = -15.81100 eV
polymorph F3, state F3-1, 63 atoms: 1 F= -.99608393E+03 E0= -.99608393E+03  d E =-.943958E-17
    E0 / atoms = -996.08393 / 63 = -15.81086 eV
polymorph S7, state S7, 63 atoms: 1 F= -.99608002E+03 E0= -.99608002E+03  d E =-.125596E-15
    E0 / atoms = -996.08002 / 63 = -15.81079 eV
polymorph S89, state S89, 63 atoms: 1 F= -.99605790E+03 E0= -.99605790E+03  d E =-.341336E-28
    E0 / atoms = -996.05790 / 63 = -15.81044 eV
polymorph S10, state S10, 63 atoms: 1 F= -.99603220E+03 E0= -.99603220E+03  d E =-.296738E-11
    E0 / atoms = -996.03220 / 63 = -15.81003 eV
polymorph S57, state S57, 63 atoms: 1 F= -.99602378E+03 E0= -.99602378E+03  d E =-.730352E-24
    E0 / atoms = -996.02378 / 63 = -15.80990 eV
polymorph S439, state S439, 63 atoms: 1 F= -.99596791E+03 E0= -.99596791E+03  d E =-.294984E-10
    E0 / atoms = -995.96791 / 63 = -15.80901 eV
polymorph F2, state F2-5, 63 atoms: 1 F= -.99589000E+03 E0= -.99589000E+03  d E =-.307332E-17
    E0 / atoms = -995.89000 / 63 = -15.80778 eV
polymorph F3, state F3-6, 63 atoms: 1 F= -.99580647E+03 E0= -.99580606E+03  d E =-.829961E-03
    E0 / atoms = -995.80606 / 63 = -15.80645 eV
polymorph F1, state F1-SQS, 63 atoms: 1 F= -.99561551E+03 E0= -.99561551E+03  d E =-.854011E-11  mag=     1.9985
    E0 / atoms = -995.61551 / 63 = -15.80342 eV
polymorph S894, state S894, 63 atoms: 1 F= -.99556860E+03 E0= -.99556860E+03  d E =-.550789E-31
    E0 / atoms = -995.56860 / 63 = -15.80268 eV
polymorph S1261, state S1261, 63 atoms: 1 F= -.99539112E+03 E0= -.99539112E+03  d E =-.885951E-17
    E0 / atoms = -995.39112 / 63 = -15.79986 eV
The same for the competing phases that are in no reaction up to 1200 K:
Br2Ca (a lone molecule), 3 atoms: 1 F= -.41576115E+02 E0= -.41576115E+02  d E =-.830648E-41
    E0 / atoms = -41.57612 / 3 = -13.85871 eV
BrNa (a lone molecule), 2 atoms: 1 F= -.17659915E+02 E0= -.17659915E+02  d E =-.525293E-21
    E0 / atoms = -17.65992 / 2 = -8.82996 eV
BrCu (a lone molecule), 2 atoms: 1 F= -.21601075E+02 E0= -.21601075E+02  d E =-.272768E-19
    E0 / atoms = -21.60108 / 2 = -10.80054 eV
Hg (a lone atom), 1 atom: 1 F= -.47968232E+02 E0= -.47968232E+02  d E =-.125702E-23
    E0 / atoms = -47.96823 / 1 = -47.96823 eV

VASP's OSZICAR for state F1-1:
       N       E                     dE             d eps       ncg     rms          rms(c)
DAV:   1    -0.996991538432E+03   -0.99699E+03   -0.11963E+01  8200   0.157E+01    0.929E+00
DAV:   2    -0.996855662938E+03    0.13588E+00   -0.68449E+00  8400   0.222E+01    0.130E+01
DAV:   3    -0.996719621077E+03    0.13604E+00   -0.28742E+01  9248   0.124E+01    0.655E+00
DAV:   4    -0.996511072124E+03    0.20855E+00   -0.73685E-01  9528   0.643E+00    0.294E+00
DAV:   5    -0.996384628413E+03    0.12644E+00   -0.22253E-01  9800   0.361E+00    0.170E+00
DAV:   6    -0.996372631960E+03    0.11996E-01   -0.16641E-01 11904   0.126E+00    0.118E+00
DAV:   7    -0.996361116408E+03    0.11516E-01   -0.16084E-02 11480   0.920E-01    0.779E-01
DAV:   8    -0.996352370454E+03    0.87460E-02   -0.25879E-02 11576   0.979E-01    0.319E-01
DAV:   9    -0.996352639722E+03   -0.26927E-03   -0.15756E-02  9752   0.443E-01    0.212E-01
DAV:  10    -0.996352733137E+03   -0.93414E-04   -0.33792E-03  9000   0.233E-01    0.203E-01
DAV:  11    -0.996352710636E+03    0.22500E-04   -0.74107E-04  9424   0.992E-02    0.128E-01
DAV:  12    -0.996352454201E+03    0.25644E-03   -0.33329E-04  8256   0.958E-02    0.564E-02
DAV:  13    -0.996352329890E+03    0.12431E-03   -0.16376E-04  7728   0.685E-02    0.349E-02
DAV:  14    -0.996352297193E+03    0.32697E-04   -0.89015E-05  6944   0.378E-02    0.217E-02
DAV:  15    -0.996352290149E+03    0.70439E-05   -0.42126E-05  5056   0.201E-02
   1 F= -.99635229E+03 E0= -.99635229E+03  d E =-.595097E-23

VASP's OUTCAR for state F1-1, positions and forces, with the atoms in the order Na Na Na Na Na Na Na Na Na Ca Cu Cu Cu Cu Cu Cu Cu Cu Cu Br Br Br Br Br Br Br Br Br Br Br Br Br Br Br Br Br Br Br Br Br Br Br Br Br Br Br Br Br Br Br Br Br Br Br Br Pd Pd Hg Hg Hg Hg Hg Hg:
 POSITION                                       TOTAL-FORCE (eV/Angst)
 -----------------------------------------------------------------------------------
      7.04550     -3.92507     10.57849        -0.002281     -0.013792     -0.005320
      4.27075      3.67504      6.32254        -0.002478     -0.002481      0.003675
     -1.02843      1.91682     10.48598         0.002261      0.001802      0.006443
      2.84627      7.52667      6.36148        -0.001206      0.010062      0.010393
      5.87274     -0.14773      6.43435         0.001856     -0.003374      0.001868
      4.39066      3.67983     10.58887        -0.000313     -0.005190     -0.003127
      5.71684     -0.22236      2.13418         0.004720      0.002375     -0.001552
      0.48979     -1.80601      6.43723        -0.000655      0.005070      0.004684
      4.35926      3.71743      2.26300         0.004386     -0.003645     -0.004961
      2.77001      7.46393      2.25597        -0.001599     -0.001257      0.004480
      8.45969      5.39038      0.19217        -0.002905      0.004891      0.003724
     -3.12304      5.40571      8.68611        -0.004863      0.000426     -0.003232
      2.47728     -2.86356     10.91495        -0.002946     -0.003706      0.002803
      2.77007      0.89789      4.11561         0.004207      0.003852     -0.002778
     -1.83699      7.97452      2.58455         0.002234     -0.000092      0.000226
      0.11793      3.77766      5.76628         0.002705     -0.005210     -0.001103
     -0.34799      4.20810      2.08240         0.002409      0.010555      0.009154
      1.06301      0.26518      2.14369        -0.017357     -0.010679      0.016561
     -4.14610      2.69295     11.72937        -0.005168      0.003756      0.004336
      7.45209     11.22915      0.14964         0.004078      0.003024      0.014107
      6.12222     -2.19014      8.49423         0.005065      0.003577      0.002590
      0.35552      6.05019      6.42915         0.001051      0.002377     -0.001662
      5.57702      8.49022      6.58460         0.001944     -0.005293     -0.009052
     10.11930      3.63862      0.23079         0.007193      0.000830     -0.015089
      4.80218      1.71876      8.48576         0.009652      0.008686      0.000701
      3.29924     -1.49585      6.60070        -0.000006      0.004779      0.003150
      8.53308      0.89622      6.59345        -0.000318     -0.007597     -0.004656
     -2.63080      7.65680      0.31644        -0.001393     -0.006430      0.005157
      3.28270      5.49874      8.42713         0.002807      0.000714      0.001945
      1.79466      2.11710      5.94964        -0.002455      0.000661      0.001463
     -4.86153      4.69077      6.96308         0.001533     -0.008158      0.012206
     -1.39839      3.80049      8.32653        -0.004029     -0.001376     -0.000147
     -3.18985      7.49698      4.47987         0.001693      0.008500     -0.006307
      7.09746      4.60638      2.12211         0.008649      0.018424     -0.006093
      0.11186      6.48294      2.73836        -0.001752     -0.008748     -0.023785
      1.39195     -3.71893      8.65153        -0.003702     -0.005720     -0.000239
     -0.42318     -0.36522      4.04302        -0.000793      0.003519      0.002949
      5.50165      8.25433      1.63293         0.005936      0.009444      0.004490
      3.01770     -1.09409      2.72926        -0.011847      0.004611     -0.009452
      0.00582     -0.05055      8.62291        -0.010701     -0.003783     -0.001764
     -1.61269      3.47548      4.14651        -0.004469      0.004407      0.005832
      8.35428      0.69984      1.69524         0.009107      0.004045      0.006395
      1.57836      2.68530      2.30706         0.004942     -0.023692     -0.002296
      5.14619      1.74283      4.27860        -0.003260     -0.003741     -0.002674
      3.25837      5.50585      0.18989        -0.008919      0.000508     -0.003255
     -2.18486     -2.89250     10.38415         0.002940      0.011173      0.004659
      2.95272     -0.55777     11.14627         0.004099     -0.002043      0.001061
      3.84171      5.69714      4.27494        -0.001920      0.000460     -0.004703
      1.62315      9.10446      0.21599        -0.004103     -0.000785     -0.002474
     -3.68557      0.87112     10.20821        -0.002002      0.007413      0.007768
      1.49922      3.23661     10.35047         0.001625     -0.002976      0.007084
      2.47053      9.48320      4.24774         0.001207     -0.002449     -0.002226
      4.78278      1.73412      0.21303         0.002081      0.005913      0.005390
     -4.75993      4.77424     10.45250         0.001714     -0.011355      0.002079
      4.23524     -4.48156     10.48670        -0.002359      0.010332     -0.005780
      3.78480     -3.00799      8.51441         0.001129     -0.003256      0.001010
      0.92560      4.67086      8.40579         0.000184     -0.001820     -0.000491
     -2.95738     -0.83592     12.14772         0.002372     -0.000912     -0.000340
      2.41337      0.76228      8.63624        -0.001975     -0.004252     -0.001954
      5.94356      8.48381      4.08536        -0.003275     -0.003121     -0.000523
      8.72458      0.78772      4.13413        -0.004620     -0.000780     -0.004143
      7.80793      4.81367      4.55607        -0.001871     -0.002764      0.000951
     -1.38499     -4.72869     12.25169         0.011765      0.004289     -0.028156
 -----------------------------------------------------------------------------------
    total drift:                               -0.020122      0.001236      0.002343
